# Thermal expansion and heat capacity: KGdAl8O14, polymorph F2

The nominal charges in KGdAl8O14 are K +1, Gd +3, Al +3 and O -2.

Thermal expansion and heat capacity of polymorph F2, from harmonic phonons in the learned potential
Polymorph F2 is an ensemble of orderings, and the values are those of ordering F2-1 (C2, 48 atoms) alone. It stands for 90% of the weight at 300 K, which is its own and that of any other orderings that weren't calculated and are assigned to it. It is periodic, so disorder among the sites isn't included.
| At 300 K | Value | Error bar | The bar covers |
| --- | --- | --- | --- |
| Volume expansion, first order (10⁻⁶/K) | 16.5 | ±1.9 | supercell, mesh and strain; the two theories |
| Volume expansion, quasi-harmonic over volume (10⁻⁶/K) | 18.4 | ±2.1 | the two theories; the fit's range |
| Grüneisen parameter, αBV/Cv | 1.08 | ±0.12 | supercell, mesh and strain; the two theories |
| Cp (J/(K mol of atoms)) | 16.68 | ±0.02 | supercell, mesh and strain; the expansion's bar |
| Vibrational entropy (J/(K mol of atoms)) | 14.29 | ±0.01 | supercell, mesh and strain |
| Static bulk modulus (GPa) | 165.1 | ±0.1 | supercell, mesh and strain |
| Bulk modulus, quasi-harmonic over volume (GPa) | 157.3 | ±1.8 | the fit's range |
| Cp (J/(g K)) | 0.629 | ±0.001 | supercell, mesh and strain; the expansion's bar |
| Debye temperature of the hot limit, from the mean square frequency (K) | 967 | not calculated | nothing |

Linear expansion of ordering F2-1 at 300 K, to first order (10⁻⁶/K)
| Run | Along a | Along b | Along c | Least principal value | Middle | Greatest |
| --- | --- | --- | --- | --- | --- | --- |
| Main | 5.1 | 4.8 | 6.4 | 4.8 | 4.8 | 6.9 |
| Repeated with other settings | 5.1 | 4.8 | 6.3 | 4.8 | 4.9 | 6.8 |

Against temperature
| T (K) | Volume expansion, first order (10⁻⁶/K) | Volume expansion, quasi-harmonic over volume (10⁻⁶/K) | Cp, first order (J/(g K)) | Bulk modulus, quasi-harmonic over volume (GPa) |
| --- | --- | --- | --- | --- |
| 100 | 6.0 | 7.0 | 0.187 | 160.8 |
| 200 | 12.0 | 13.5 | 0.449 | 159.3 |
| 300 | 16.5 | 18.4 | 0.629 | 157.3 |
| 400 | 19.2 | 21.6 | 0.737 | 155.1 |
| 600 | 21.9 | 25.4 | 0.846 | 150.5 |
| 900 | 23.4 | 28.7 | 0.910 | 143.2 |

Sources of the error bar on the first-order volume expansion of ordering F2-1, added in quadrature
| Source | Arithmetic | Change (10⁻⁶/K) |
| --- | --- | --- |
| supercell, mesh and strain | 16.53 − 16.50 | 0.03 |
| the two theories | 18.39 − 16.50 | 1.89 |

Limits and warnings
Ordering F2-2's thermal expansion couldn't be calculated. In the learned potential 0.50% of its harmonic modes are imaginary beyond 0.3i THz, down to 1.94i THz, in a supercell of 3456 atoms. Most of those modes are interpolated between the supercell's own wave vectors. At q = (1/2, −1/2, −1/2) in the conventional cell's reciprocal axes, interpolation gives 1.96i THz, and a supercell that holds that wave vector gives 1.95i THz. So the structure may distort when cold. Values that start from harmonic phonons are given only where that share is at most 0.3%. Thermal motion may still hold the structure, which only dynamics can show.
No bar covers anharmonicity beyond the quasi-harmonic level or the functional's error.
The potential has no spins, so magnetic order, its heat capacity and its coupling to the lattice are left out.
For Gd in ordering F2-1 53% of the rms force isn't harmonic at 600 K, so that element's motion is rough from there.
No separate long-range electric term is added to the phonons, so the splitting of longitudinal from transverse optical modes is missing at Γ and rough near it.
Values above room temperature assume that the phase survives.

Wall time and hardware
The relaxation and the phonons at rest, under strain and at each volume, with their tests, in the learned potential, for ordering F2-1 (48 atoms in the cell): 350 s on one H100 and 20 CPU cores, both shared with up to five other calculations.
